# Phonon polaritons: Mn2Si3S9O, polymorph F2

The nominal charges in Mn2Si3S9O are Mn +4, Si +4, S -2 and O -2.

Settings, polymorph F2 of Mn2Si3S9O
Our DFT code, 500 eV, 0 K, no spin–orbit coupling; structure and forces: r²SCAN+rVV10 with a Hubbard U of 3.3 eV on Mn; field response: HSE06
U of 3.3 eV on Mn: the same as in the magnetic calculations, where it is calculated by linear response
state that was run: F2-1
collinear spins, 0.0 μB in the cell: opposed moments (2 Mn up, 2 Mn down), reached from a parallel start; the lowest order of the magnetic calculations needs a larger cell
not calculated: line widths, free carriers

Widest hyperbolic ranges of the undamped permittivity (a weak mode's narrow break can end one,
  so the unbroken band may be wider), polymorph F2 of Mn2Si3S9O
cm⁻¹       µm
1058–1077  9.3–9.5
566–585    17.1–17.7
1110–1128  8.9–9.0

Surface polaritons: where the undamped ε rises through −1 at the top of its widest band under −1, from the diagonal entries only
x: 613 cm⁻¹ (of its highest band: 1060)
y: 524 cm⁻¹ (of its highest band: 1060)
z: 1071 cm⁻¹ (of its highest band: 1120)
a break under 0.5 cm⁻¹ doesn't end a band here, and crossings within 1 cm⁻¹ of a mode count only as the end of the widest
